# Carrier masses: TiBe2Se3O10, polymorph S6

The nominal charges in TiBe2Se3O10 are Ti +4, Be +2, Se +4 and O -2.

Band edges (VASP, r²SCAN without spin–orbit coupling; interpolated by BoltzTraP2)
| State | Share that it stands for at 300 K | k-points | Valence top (eV) | Conduction bottom (eV) | Gap (eV) | Fit's miss at held-out points (meV) |
| --- | --- | --- | --- | --- | --- | --- |
| S6 | 1.00 | 244 | 1.325 | 5.281 | 3.956 | 0.9 |

Effective masses at 300 K and a net doping of 10¹⁷ per cm³, in mₑ (BoltzTraP2; the conductivity mass is the harmonic mean of three perpendicular axes; k and [u v w], a lattice direction within 8°, refer to the cell that was run, which may be oblique and unlike the conventional one, and directions in round brackets are Cartesian in its frame; ± is the largest change with a tenth of the k-points left out)
| State | Carriers | Edge's character in the run that relaxed the cell | Edge at k | Valleys there, with spin | Band's width (eV) | Conductivity mass | Lightest | Heaviest | Density-of-states mass |
| --- | --- | --- | --- | --- | --- | --- | --- | --- | --- |
| S6 | holes | O p 78%, Se p 12% | (0.5, 0, 0) | 2 | 0.32 | 4.00 ± 0.03 | 2.7 along (0.89, −0.23, 0.38) | 13 along [−2 1 2] | 5.0 |
| S6 | electrons | Ti d 79%, O p 10% | (0.2, 0.5, 0), in a valley that is flat to 3 meV as far as (0, 0.5, 0) | 2 | 0.19 | 5.99 ± 0.01 | 2.4 along [0 1 0] | over 30 along (0.90, −0.19, −0.40) | 10 |

The undoped crystal, with the gap for atoms at rest widened by 2.65 eV, as the dielectric-dependent hybrid of r²SCAN widens it
| State | T (K) | Gap (eV) | N_c (per cm³) | N_v (per cm³) | Carriers of each kind (per cm³) |
| --- | --- | --- | --- | --- | --- |
| S6 | 300 | 6.61 | 8.5×10²⁰ | 2.8×10²⁰ | 1.4×10⁻³⁵ |
| S6 | 600 | 6.61 | 2.0×10²¹ | 9.4×10²⁰ | 2.3×10⁻⁷ |
| S6 | 900 | 6.61 | 3.0×10²¹ | 1.9×10²¹ | 730 |

No mobility from the Boltzmann equation
For holes: The holes' conductivity mass is over 3 electron masses, so they would go only about an atomic spacing between collisions, and band transport doesn't describe them.
For electrons: The electrons' conductivity mass is over 3 electron masses, so they would go only about an atomic spacing between collisions, and band transport doesn't describe them.

Wall time and hardware
VASP, r²SCAN, the density and the bands at 244 k-points, with their fit; 16 atoms; 633 s on 16 CPUs (AMD EPYC)
BoltzTraP2, four fits of the bands with their transport sums; 16 atoms; 25 s on 4 CPUs (AMD EPYC)
BoltzTraP2, one fit with the sums for the Hall factor; 16 atoms; 27 s on 16 CPUs (AMD EPYC)
